# The study of a defect in HSE06 for S2: KLuBr4

Its self-consistent runs, the preliminary ones and those for corrections included. Energies and band edges depend on the cutoff and k-points, and different programs and functionals share no zero. A gap that is reported also takes in k-points off these meshes
| Program | Functional | Cutoff (eV) | Cell | Å³/atom | k-points | Energy (eV) | Band edges on its mesh (eV) | Pressure (GPa) | Largest force (eV/Å) |
| --- | --- | --- | --- | --- | --- | --- | --- | --- | --- |
| Our DFT code | r2scan+rvv10 | 500 | K4Lu4Br16 | 33.691 | 6 | −109843.32368 | 2.3522 7.0480 | −0.185 | 0.0515 |
| Our DFT code | r2scan+rvv10 | 500 | K4Lu4Br16 | 33.539 | 6 | −109843.32695 | 2.3945 7.0970 | 0.005 | 0.0060 |
| Our DFT code | r2scan+rvv10 | 500 | K4Lu4Br16 | 33.539 | 21 | −109843.32723 | 2.3945 7.0886 | 0.005 | 0.0061 |
| Our DFT code | r2scan (the frozen core as stored) | 500 | K4Lu4Br16 | 33.539 | 6 | −109880.01508 | 2.4020 7.1315 | 0.658 | 0.0171 |
| Our DFT code | r2scan (the frozen core as stored) | 500 | K4Lu4Br16 | 33.539 | 21 | −109880.01533 | 2.4020 7.1241 | 0.658 | 0.0171 |
| Our DFT code | r2scan (the frozen core as stored) | 500 | K4Lu4Br16 | 33.539 | 21 | −109880.01533 | 2.4020 7.1241 |  |  |
| Our DFT code | hse06 (the frozen core as stored) | 500 | K4Lu4Br16 | 33.539 | 4 | −109690.79692 | 1.9533 7.4800 |  |  |
| Our DFT code | r2scan (the frozen core as stored) | 500 | K4Lu4Br16 | 33.539 | 12 | −109880.01532 | 2.4020 7.1237 | 0.658 | 0.0171 |
| VASP | r2scan | 330 | K4Lu4Br16 | 33.539 | 12 | −437.77863 |  | 0.811 | 0.0278 |
| VASP | r2scan+rvv10 | 330 | K4Lu4Br16 | 33.539 | 12 | −430.15489 |  | 0.212 | 0.0405 |
| Our DFT code | r2scan | 500 | K4Lu4Br16 | 33.539 | 6 | −109880.01983 | 2.4073 7.1351 | 0.676 | 0.0160 |
| Our DFT code | r2scan | 500 | K4Lu4Br16 | 33.539 | 21 | −109880.02009 | 2.4073 7.1277 | 0.676 | 0.0160 |
| Our DFT code | r2scan | 500 | K4Lu4Br16 | 33.539 | 6 | −109880.01983 | 2.4073 7.1351 |  |  |
| Our DFT code | r2scan | 500 | K4Lu4Br16 | 33.539 | 7 | −109880.01983 | 2.4073 7.1350 |  |  |

Its other runs
| Program | Run | Functional | Cutoff or basis | Atoms | k-mesh | Charge | Energy (eV) | Levels round the gap (eV) |
| --- | --- | --- | --- | --- | --- | --- | --- | --- |
| VASP | supercell | pbesol | 300 eV | 48 | one point |  | −193.94926 | −1.447 −1.391 2.869 2.901 |
| VASP | supercell | pbesol | 300 eV | 47 | one point | -1 | −189.50528 | −1.356 −1.250 2.721 2.846 |
| VASP | supercell | pbesol | 300 eV | 47 | one point | +1 | −186.67579 | −1.527 −1.498 −1.472 2.729 |
| VASP | supercell | pbesol | 300 eV | 47 | one point | +1 | −187.35640 | −1.194 −1.105 0.068 2.444 |
| VASP | supercell | pbesol | 300 eV | 47 | one point | +1 | −186.67263 | −1.524 −1.499 −1.474 2.753 |
| VASP | supercell | pbesol | 300 eV | 47 | one point | +1 | −186.94274 | −1.439 −1.401 2.714 2.737; −1.441 −1.403 −0.977 −0.939 |
| VASP | supercell | pbesol | 300 eV | 47 | one point |  | −188.27056 | −1.469 −1.426 2.732 2.795; −1.481 −1.450 −0.989 2.734 |
| VASP | supercell | pbesol | 300 eV | 47 | one point |  | −188.27153 | −1.480 −1.374 2.739 2.800; −1.479 −1.464 −0.913 2.741 |
| VASP | supercell | pbesol | 300 eV | 47 | one point |  | −188.26980 | −1.459 −1.424 2.720 2.782; −1.484 −1.440 −0.979 2.721 |
| VASP | supercell | r2scan+rvv10 | 330 eV | 48 | one point |  | −860.31187 | −1.740 −1.681 3.088 3.111 |
| VASP | supercell | r2scan+rvv10 | 330 eV | 47 | one point | -1 | −850.87962 | −1.633 −1.514 2.919 3.047 |
| VASP | supercell | r2scan+rvv10 | 330 eV | 47 | one point | +1 | −847.78917 | −1.702 −1.667 2.897 2.957; −1.701 −1.664 −1.137 −0.989 |
| VASP | supercell | r2scan+rvv10 | 330 eV | 47 | one point |  | −849.36930 | −1.766 −1.737 2.942 2.993; −1.763 −1.728 −1.178 2.945 |
| VASP | supercell | pbesol | 300 eV | 48 | one point |  | −193.94753 | −1.446 −1.388 2.864 2.897 |
| VASP | supercell | hse06 | 330 eV | 47 | one point | +1 | −209.97372 | −2.131 −2.094 3.236 3.303; −2.130 −2.089 −0.867 −0.628 |
| VASP | supercell | hse06 | 330 eV | 48 | one point |  | −217.51051 | −2.190 −2.131 3.440 3.457 |
| VASP | supercell | hse06 | 330 eV | 47 | one point |  | −211.47880 | −2.207 −2.176 3.279 3.334; −2.195 −2.154 −0.929 3.280 |
| VASP | supercell | hse06 | 330 eV | 47 | one point | -1 | −213.02258 | −2.080 −1.950 3.254 3.387 |
